# A search for the full decomposition for F1-1: BaCaPb4Br2O5

Its self-consistent runs, the preliminary ones and those for corrections included. Energies and band edges depend on the cutoff and k-points, and different programs and functionals share no zero
| Program | Functional | Cutoff (eV) | Cell | Å³/atom | k-points | Energy (eV) | Pressure (GPa) | Largest force (eV/Å) |
| --- | --- | --- | --- | --- | --- | --- | --- | --- |
| VASP | r2scan+rvv10 (spin) | 500 | Ca1O1 | 13.799 | 16 | −24.02246 |  | 0.0000 |
| VASP | r2scan+rvv10 | 600 | Ca1O1 | 13.624 | 10 | −24.03012 | 0.025 | 0.0000 |
| VASP | r2scan+rvv10 | 600 | Ca1O1 | 13.624 | 35 | −24.03063 | 0.027 | 0.0000 |
| VASP | r2scan+rvv10 (spin) | 500 | Pb2O2 | 21.230 | 15 | −127.69111 |  | 0.1246 |
| VASP | r2scan+rvv10 | 600 | Pb2O2 | 19.862 | 9 | −127.71699 | 0.053 | 0.0000 |
| VASP | r2scan+rvv10 | 600 | Pb2O2 | 19.862 | 39 | −127.71954 | 0.024 | 0.0107 |
| VASP | r2scan+rvv10 (spin) | 500 | Ba8Br12O2 | 33.883 | 4 | −446.03759 |  | 0.0298 |
| VASP | r2scan+rvv10 | 600 | Ba8Br12O2 | 33.075 | 4 | −446.09392 | 0.010 | 0.0030 |
| VASP | r2scan+rvv10 | 600 | Ba8Br12O2 | 33.075 | 9 | −446.09965 | 0.012 | 0.0045 |
| VASP | r2scan+rvv10 (spin) | 500 | Pb26Br12O20 | 25.391 | 4 | −1789.74697 |  | 0.0701 |
| VASP | r2scan+rvv10 | 600 | Pb26Br12O20 | 23.958 | 3 | −1790.13455 | 0.042 | 0.0099 |
| VASP | r2scan+rvv10 | 600 | Pb26Br12O20 | 23.958 | 6 | −1790.12357 | 0.028 | 0.0126 |
| VASP | r2scan+rvv10 (spin) | 500 | Ba4Br8 | 34.482 | 6 | −244.60674 |  | 0.0300 |
| VASP | r2scan+rvv10 | 600 | Ba4Br8 | 33.643 | 6 | −244.63729 | 0.013 | 0.0059 |
| VASP | r2scan+rvv10 | 600 | Ba4Br8 | 33.643 | 16 | −244.64337 | 0.022 | 0.0074 |
| VASP | r2scan+rvv10 (spin) | 500 | Ca1Pb3 | 29.813 | 8 | −179.97677 |  | 0.0000 |
| VASP | r2scan+rvv10 | 600 | Ca1Pb3 | 28.685 | 8 | −180.01288 | 0.038 | 0.0000 |
| VASP | r2scan+rvv10 | 600 | Ca1Pb3 | 28.685 | 56 | −180.03934 | 0.693 | 0.0000 |
